# Phonons of S5 in DFT: Ba2AuF7

Calculated with VASP (r²SCAN+rVV10) and phonopy.

## The displacements

| Run | Atom | Displacement (Å) | Energy above the undisplaced cell (meV) | Restoring force over displacement (eV/Å²) | Electronic steps |
| --- | --- | --- | --- | --- | --- |
| 1 | F 1 | −0.0145 −0.0041 −0.0132 | 2.29 | 2.909 | 11 |
| 2 | F 1 | −0.0038 0.0151 0.0126 | 2.75 | 5.727 | 11 |
| 3 | F 1 | 0.0038 0.0151 −0.0126 | 2.84 | 6.185 | 11 |
| 4 | F 5 | −0.0145 −0.0041 −0.0132 | 2.32 | 3.105 | 11 |
| 5 | F 5 | −0.0038 0.0151 0.0126 | 2.86 | 6.000 | 11 |
| 6 | F 5 | 0.0038 0.0151 −0.0126 | 2.84 | 5.851 | 11 |
| 7 | F 9 | −0.0145 −0.0041 −0.0132 | 5.30 | 17.260 | 10 |
| 8 | F 9 | −0.0038 0.0151 0.0126 | 2.21 | 2.929 | 11 |
| 9 | F 9 | 0.0038 0.0151 −0.0126 | 2.52 | 4.224 | 11 |
| 10 | F 13 | −0.0145 −0.0041 −0.0132 | 5.71 | 19.270 | 11 |
| 11 | F 13 | −0.0038 0.0151 0.0126 | 2.50 | 4.182 | 11 |
| 12 | F 13 | 0.0038 0.0151 −0.0126 | 2.31 | 3.035 | 11 |
| 13 | F 17 | −0.0145 −0.0041 −0.0132 | 2.45 | 3.707 | 11 |
| 14 | F 17 | −0.0038 0.0151 0.0126 | 5.49 | 18.349 | 11 |
| 15 | F 17 | 0.0038 0.0151 −0.0126 | 2.27 | 3.013 | 11 |
| 16 | F 21 | −0.0145 −0.0041 −0.0132 | 2.51 | 3.665 | 11 |
| 17 | F 21 | −0.0038 0.0151 0.0126 | 2.14 | 3.013 | 11 |
| 18 | F 21 | 0.0038 0.0151 −0.0126 | 5.51 | 20.293 | 11 |
| 19 | F 49 | −0.0145 −0.0041 −0.0132 | 2.10 | 2.391 | 11 |
| 20 | F 49 | −0.0038 0.0151 0.0126 | 2.14 | 2.617 | 11 |
| 21 | F 49 | 0.0038 0.0151 −0.0126 | 2.15 | 2.665 | 11 |
| 22 | Ba 57 | −0.0145 −0.0041 −0.0132 | 2.70 | 5.926 | 11 |
| 23 | Ba 57 | −0.0038 0.0151 0.0126 | 3.28 | 8.128 | 12 |
| 24 | Ba 57 | 0.0038 0.0151 −0.0126 | 3.11 | 7.122 | 10 |
| 25 | Ba 61 | −0.0145 −0.0041 −0.0132 | 2.74 | 6.051 | 10 |
| 26 | Ba 61 | −0.0038 0.0151 0.0126 | 3.02 | 7.249 | 11 |
| 27 | Ba 61 | 0.0038 0.0151 −0.0126 | 3.19 | 8.010 | 10 |
| 28 | Au 73 | −0.0145 −0.0041 −0.0132 | 10.48 | 44.291 | 12 |
| 29 | Au 73 | −0.0038 0.0151 0.0126 | 3.99 | 11.813 | 12 |
| 30 | Au 73 | 0.0038 0.0151 −0.0126 | 11.16 | 47.682 | 10 |
| 31 | Au 77 | −0.0145 −0.0041 −0.0132 | 11.18 | 47.817 | 11 |
| 32 | Au 77 | −0.0038 0.0151 0.0126 | 11.14 | 47.582 | 11 |
| 33 | Au 77 | 0.0038 0.0151 −0.0126 | 3.98 | 11.785 | 10 |
| 34 | F 1 | 0.0145 0.0041 0.0132 | 2.12 | 2.896 | 11 |
| 35 | F 1 | 0.0038 −0.0151 −0.0126 | 2.83 | 5.898 | 11 |
| 36 | F 1 | −0.0038 −0.0151 0.0126 | 2.87 | 6.089 | 11 |
| 37 | F 5 | 0.0145 0.0041 0.0132 | 2.17 | 3.110 | 11 |
| 38 | F 5 | 0.0038 −0.0151 −0.0126 | 2.84 | 6.215 | 11 |
| 39 | F 5 | −0.0038 −0.0151 0.0126 | 2.73 | 5.742 | 11 |
| 40 | F 9 | 0.0145 0.0041 0.0132 | 5.21 | 19.045 | 11 |
| 41 | F 9 | 0.0038 −0.0151 −0.0126 | 2.22 | 2.969 | 11 |
| 42 | F 9 | −0.0038 −0.0151 0.0126 | 2.40 | 4.218 | 11 |
| 43 | F 13 | 0.0145 0.0041 0.0132 | 5.68 | 21.444 | 11 |
| 44 | F 13 | 0.0038 −0.0151 −0.0126 | 2.45 | 4.228 | 11 |
| 45 | F 13 | −0.0038 −0.0151 0.0126 | 2.18 | 3.012 | 11 |
| 46 | F 17 | 0.0145 0.0041 0.0132 | 2.28 | 3.740 | 11 |
| 47 | F 17 | 0.0038 −0.0151 −0.0126 | 5.48 | 20.289 | 11 |
| 48 | F 17 | −0.0038 −0.0151 0.0126 | 2.18 | 3.020 | 10 |
| 49 | F 21 | 0.0145 0.0041 0.0132 | 2.19 | 3.623 | 11 |
| 50 | F 21 | 0.0038 −0.0151 −0.0126 | 2.32 | 3.019 | 11 |
| 51 | F 21 | −0.0038 −0.0151 0.0126 | 5.47 | 18.323 | 11 |
| 52 | F 49 | 0.0145 0.0041 0.0132 | 2.11 | 2.394 | 11 |
| 53 | F 49 | 0.0038 −0.0151 −0.0126 | 2.14 | 2.507 | 11 |
| 54 | F 49 | −0.0038 −0.0151 0.0126 | 2.13 | 2.471 | 11 |
| 55 | Ba 57 | 0.0145 0.0041 0.0132 | 2.93 | 5.938 | 10 |
| 56 | Ba 57 | 0.0038 −0.0151 −0.0126 | 3.18 | 7.953 | 10 |
| 57 | Ba 57 | −0.0038 −0.0151 0.0126 | 3.04 | 7.316 | 11 |
| 58 | Ba 61 | 0.0145 0.0041 0.0132 | 2.92 | 6.021 | 11 |
| 59 | Ba 61 | 0.0038 −0.0151 −0.0126 | 3.09 | 7.059 | 10 |
| 60 | Ba 61 | −0.0038 −0.0151 0.0126 | 3.30 | 8.167 | 10 |
| 61 | Au 73 | 0.0145 0.0041 0.0132 | 10.49 | 44.304 | 10 |
| 62 | Au 73 | 0.0038 −0.0151 −0.0126 | 3.99 | 11.813 | 11 |
| 63 | Au 73 | −0.0038 −0.0151 0.0126 | 11.15 | 47.601 | 12 |
| 64 | Au 77 | 0.0145 0.0041 0.0132 | 11.18 | 47.815 | 11 |
| 65 | Au 77 | 0.0038 −0.0151 −0.0126 | 11.14 | 47.587 | 11 |
| 66 | Au 77 | −0.0038 −0.0151 0.0126 | 3.98 | 11.778 | 11 |

## The run that the report quotes

```
DAV:   4    -0.123502095329E+04    0.43757E-01   -0.26575E-01 11800   0.196E+00    0.629E-01
DAV:   5    -0.123502029989E+04    0.65340E-03   -0.20489E-02 12984   0.530E-01    0.522E-01
DAV:   6    -0.123501991837E+04    0.38152E-03   -0.32060E-03 12536   0.212E-01    0.146E-01
DAV:   7    -0.123501992601E+04   -0.76362E-05   -0.53136E-04 11456   0.842E-02    0.829E-02
DAV:   8    -0.123501989720E+04    0.28807E-04   -0.98810E-05 10504   0.397E-02    0.227E-02
DAV:   9    -0.123501987631E+04    0.20888E-04   -0.62227E-05 10328   0.293E-02    0.118E-02
DAV:  10    -0.123501987856E+04   -0.22496E-05   -0.21081E-05  8320   0.216E-02
   1 F= -.12350199E+04 E0= -.12350199E+04  d E =-.438618E-15
```

```
  FREE ENERGIE OF THE ION-ELECTRON SYSTEM (eV)
  ---------------------------------------------------
  free  energy   TOTEN  =     -1235.01987856 eV

  energy  without entropy=    -1235.01987856  energy(sigma->0) =    -1235.01987856
 POSITION                                       TOTAL-FORCE (eV/Angst)
 -----------------------------------------------------------------------------------
     -5.73335      7.69853     -9.88338         0.003668      0.001675      0.001813
     -7.97388      3.28491     -2.52224        -0.001826     -0.003503     -0.003128
     -7.97388      7.69853     -2.52224        -0.000234      0.006786     -0.003206
     -5.73335      3.28491     -9.88338         0.003005      0.001642      0.003179
     -6.85362      1.12872     -6.20281         0.000539      0.000508      0.003472
     -6.85362      5.54234     -6.20281         0.002261     -0.003525     -0.001502
     -6.85362      9.95596     -6.20281         0.002587     -0.005886      0.003179
     -6.85362     14.36958     -6.20281        -0.002169     -0.002590      0.006436
     -4.48218     10.16416     -8.21751         0.010253     -0.003167      0.003705
     -6.72271      5.75054     -0.85638         0.301576     -0.020167      0.183129
     -6.72271     10.16416     -0.85638         0.010504     -0.000484      0.004544
     -4.48218      5.75054     -8.21751         0.010188      0.000886      0.001609
     -3.36191      7.49032    -11.89808         0.010528     -0.000738      0.006528
     -5.60244      3.07670     -4.53694         0.009973      0.000509      0.001293
     -5.60244      7.49032     -4.53694         0.010975     -0.000476      0.004813
     -5.60244     11.90394     -4.53694         0.010894      0.001035      0.004102
     -4.78102      0.40013     -2.70855         0.010598     -0.010119     -0.002160
     -4.78102      4.81375     -2.70855         0.013239     -0.013500      0.000854
     -4.78102      9.22737     -2.70855         0.009852     -0.007386      0.000328
     -4.78102     13.64099     -2.70855         0.007749     -0.007815      0.001816
     -5.90128      8.42711      0.97201         0.011268      0.006690      0.001834
     -3.66075      4.01349     -6.38912         0.008105      0.007484     -0.000542
     -3.66075      8.42711     -6.38912         0.007849      0.006356      0.000410
     -3.66075     12.84073     -6.38912         0.087732      0.054733      0.021105
     -1.95826      7.02056     -8.14267        -0.008047     -0.006852     -0.000685
     -4.19879      2.60694     -0.78154        -0.004861     -0.007663      0.001691
     -4.19879      7.02056     -0.78154         0.071815      0.041303      0.019618
     -4.19879     11.43418     -0.78154        -0.008277     -0.007960      0.000262
     -3.07853     15.04754     -4.46210        -0.003040      0.001886      0.000094
     -3.07853      1.80668     -4.46210        -0.005615      0.005243     -0.003198
     -3.07853      6.22030     -4.46210        -0.008485      0.007585      0.000789
     -3.07853     10.63392     -4.46210        -0.006381      0.008012     -0.000669
     -4.49763      7.95735      4.72742        -0.008852      0.000502     -0.005570
     -2.25710      3.54373     -2.63371        -0.008301     -0.000720     -0.000336
     -2.25710      7.95735     -2.63371        -0.007911      0.001052     -0.002825
     -2.25710     12.37098     -2.63371        -0.007843     -0.000476     -0.002049
     -3.37737      5.28351      1.04685         0.317530     -0.026650      0.195901
     -3.37737      9.69713      1.04685        -0.008991     -0.002869     -0.001502
     -1.13684      5.28351     -6.31428        -0.009085      0.001192     -0.003580
     -1.13684      9.69713     -6.31428        -0.008765     -0.000172     -0.000638
     -1.00592     14.31896     -0.96785        -0.005227      0.002343     -0.005855
     -1.00592      1.07809     -0.96785        -0.006968      0.006394     -0.000886
     -1.00592      5.49171     -0.96785        -0.009702      0.003317      0.002092
     -1.00592      9.90534     -0.96785        -0.004922     -0.000013     -0.001168
     -2.12619      7.74914      2.71272        -0.009625     -0.006281     -0.007330
     -2.12619     12.16277      2.71272        -0.004099     -0.001055     -0.002360
      0.11434      7.74914     -4.64841        -0.004767     -0.001090     -0.000982
      0.11434     12.16277     -4.64841        -0.008036      0.004037     -0.007342
      1.68040      9.98015     -5.52085        -0.002977      0.002728      0.001194
     -0.56013      5.56653      1.84028        -0.007893     -0.000266     -0.004354
     -0.56013      9.98015      1.84028        -0.002087     -0.000514     -0.001608
     -0.56013     14.39378      1.84028        -0.001616      0.001013      0.000563
      0.56013     12.08795     -1.84028        -0.001567     -0.002243     -0.001593
     -1.68040      7.67433      5.52085        -0.007412     -0.002028     -0.004368
      0.56013      3.26071     -1.84028        -0.002422      0.001024      0.001169
      0.56013      7.67433     -1.84028        -0.001090     -0.000694      0.000560
     -6.26182      7.75951     -7.36321        -0.004339     -0.001040      0.000208
     -6.26182     12.17313     -7.36321         0.010915      0.013768     -0.003920
     -8.50235      7.75951     -0.00208         0.008531     -0.021038     -0.009022
     -6.26182      3.34589     -7.36321        -0.001915     -0.003150     -0.000632
     -7.38209      1.06773     -3.68264        -0.002363      0.004618      0.001968
     -7.38209      5.48135     -3.68264         0.003705      0.005487      0.022388
     -7.38209      9.89498     -3.68264        -0.005148      0.000644     -0.000423
     -5.14156      5.48135    -11.04378        -0.004380      0.001923     -0.004299
     -0.47745     14.37994     -3.48801         0.014659     -0.000522      0.024270
     -2.71798      9.96632      3.87312         0.008499     -0.001340      0.003781
     -0.47745      5.55270     -3.48801         0.006485     -0.004022     -0.002504
     -0.47745      9.96632     -3.48801         0.005689     -0.005373      0.001396
     -1.59772      7.68816      0.19255         0.022158      0.019294     -0.002275
     -1.59772     12.10178      0.19255         0.006825      0.004401      0.001961
      0.64281      7.68816     -7.16858         0.009247      0.002320      0.001157
     -1.59772      3.27454      0.19255         0.019714     -0.015574     -0.007256
     -5.03557      5.52109      0.10844        -0.814311     -0.050240     -0.434663
     -5.05004      9.93065      0.09524        -0.002851      0.003390     -0.001668
     -2.80951      5.51703     -7.26590        -0.000682     -0.000682      0.000460
     -2.80951      9.93065     -7.26590        -0.002613      0.003292     -0.001841
     -3.92977     -1.10341     -3.58533        -0.006909      0.008694      0.004709
     -3.92977      3.31022     -3.58533        -0.006765      0.008574      0.004599
     -3.92977      7.72384     -3.58533        -0.003978     -0.001209     -0.003392
     -3.92977     12.13746     -3.58533        -0.003771     -0.001251     -0.003652
 -----------------------------------------------------------------------------------
    total drift:                                0.000144      0.000509     -0.000209
```

## Frequencies at the wave vectors that the supercell holds, in THz

(0.250, 0.500, 0.250): 0.86 1.00 1.43 1.47 1.64 1.72 1.81 1.96 2.07 2.18 2.30 2.35 2.52 2.77 2.85 2.96 3.12 3.14 3.56 3.58 3.91 3.94 4.30 4.36 4.50 4.59 4.82 5.03 5.19 5.24 5.66 5.68 6.59 6.63 6.69 6.73 7.00 7.01 7.24 7.26 7.74 7.76 8.11 8.13 8.61 8.63 8.80 8.80 9.75 9.82 10.10 10.23 16.36 16.37 17.04 17.04 17.62 17.64 17.75 17.80

(0.500, 0.000, 0.500): 1.14 1.25 1.28 1.56 1.57 1.98 2.06 2.09 2.14 2.24 2.30 2.33 2.46 2.57 2.73 2.79 2.88 2.91 3.20 3.26 3.87 4.11 4.40 4.43 4.56 4.64 4.89 4.93 5.06 5.16 5.79 5.87 6.22 6.54 6.77 6.80 7.06 7.08 7.34 7.35 7.81 7.81 8.11 8.12 8.46 8.47 8.66 8.69 9.88 10.00 10.10 10.15 16.37 16.38 17.05 17.05 17.64 17.65 17.67 17.69

Further known sources of error: the phonons' missing dipole–dipole term.
